# A pull to the peak of the stress for F1-1: Zn4Cu5Si2

Its self-consistent runs, the preliminary ones and those for corrections included. Energies and band edges depend on the cutoff and k-points, and different programs and functionals share no zero
| Program | Functional | Cutoff (eV) | Cell | Å³/atom | k-points | Energy (eV) | Pressure (GPa) | Largest force (eV/Å) |
| --- | --- | --- | --- | --- | --- | --- | --- | --- |
| Our DFT code | r2scan+rvv10 | 500 | Cu10Zn8Si4 | 12.665 | 48 | −95454.11230 | −0.000 | 0.0021 |
| Our DFT code | r2scan+rvv10 | 500 | Cu10Zn8Si4 | 12.665 | 99 | −95454.10231 | 0.001 | 0.0141 |
| Our DFT code | r2scan+rvv10 | 500 | Cu10Zn8Si4 | 12.721 | 122 | −95454.09181 | −0.533 | 0.0012 |
| Our DFT code | r2scan+rvv10 | 500 | Cu10Zn8Si4 | 12.848 | 122 | −95454.07859 | −1.810 | 0.0004 |
| Our DFT code | r2scan+rvv10 | 500 | Cu10Zn8Si4 | 12.848 | 122 | −95454.06959 | −1.876 | 0.0020 |
| Our DFT code | r2scan+rvv10 | 500 | Cu10Zn8Si4 | 12.720 | 122 | −95454.07947 | −0.451 | 0.0004 |
| Our DFT code | r2scan+rvv10 | 500 | Cu10Zn8Si4 | 12.720 | 122 | −95454.07895 | −0.481 | 0.0006 |
| Our DFT code | r2scan+rvv10 | 500 | Cu10Zn8Si4 | 12.720 | 122 | −95454.09319 | −0.636 | 0.0021 |
| Our DFT code | r2scan+rvv10 | 500 | Cu10Zn8Si4 | 12.715 | 122 | −95454.09550 | −0.493 | 0.0007 |
| Our DFT code | r2scan+rvv10 | 500 | Cu10Zn8Si4 | 12.717 | 122 | −95454.09556 | −0.519 | 0.0008 |
| Our DFT code | r2scan+rvv10 | 500 | Cu10Zn8Si4 | 12.859 | 122 | −95453.87462 | −1.562 | 0.0016 |
| Our DFT code | r2scan+rvv10 | 500 | Cu10Zn8Si4 | 12.925 | 122 | −95453.90084 | −2.081 | 0.0019 |
| Our DFT code | r2scan+rvv10 | 500 | Cu10Zn8Si4 | 12.911 | 122 | −95453.90171 | −1.909 | 0.0015 |
| Our DFT code | r2scan+rvv10 | 500 | Cu10Zn8Si4 | 13.149 | 122 | −95453.51574 | −2.533 | 0.0053 |
| Our DFT code | r2scan+rvv10 | 500 | Cu10Zn8Si4 | 13.077 | 122 | −95453.55651 | −1.775 | 0.0036 |
| Our DFT code | r2scan+rvv10 | 500 | Cu10Zn8Si4 | 13.054 | 122 | −95453.56494 | −1.554 | 0.0026 |
| Our DFT code | r2scan+rvv10 | 500 | Cu10Zn8Si4 | 13.039 | 122 | −95453.56508 | −1.399 | 0.0090 |
| Our DFT code | r2scan+rvv10 | 500 | Cu10Zn8Si4 | 13.041 | 122 | −95453.56513 | −1.424 | 0.0073 |
| Our DFT code | r2scan+rvv10 | 500 | Cu10Zn8Si4 | 12.815 | 122 | −95454.02471 | −1.287 | 0.0006 |
| Our DFT code | r2scan+rvv10 | 500 | Cu10Zn8Si4 | 13.033 | 122 | −95453.68983 | −2.248 | 0.0021 |
| Our DFT code | r2scan+rvv10 | 500 | Cu10Zn8Si4 | 13.008 | 122 | −95453.71690 | −1.769 | 0.0041 |
| Our DFT code | r2scan+rvv10 | 500 | Cu10Zn8Si4 | 12.996 | 122 | −95453.71761 | −1.639 | 0.0088 |
| Our DFT code | r2scan+rvv10 | 500 | Cu10Zn8Si4 | 12.863 | 122 | −95453.96895 | −1.615 | 0.0024 |
| Our DFT code | r2scan+rvv10 | 500 | Cu10Zn8Si4 | 12.956 | 122 | −95453.79807 | −1.755 | 0.0011 |
| Our DFT code | r2scan+rvv10 | 500 | Cu10Zn8Si4 | 12.962 | 122 | −95453.80045 | −1.749 | 0.0021 |
| Our DFT code | r2scan+rvv10 | 500 | Cu10Zn8Si4 | 12.961 | 122 | −95453.80097 | −1.707 | 0.0051 |
